# A search for the easiest hydrolysis for F1-1: Mg5Zn4O2F14

Its self-consistent runs, the preliminary ones and those for corrections included. Energies and band edges depend on the cutoff and k-points, and different programs and functionals share no zero
| Program | Functional | Cutoff (eV) | Cell | Å³/atom | k-points | Energy (eV) | Pressure (GPa) | Largest force (eV/Å) |
| --- | --- | --- | --- | --- | --- | --- | --- | --- |
| VASP | r2scan+rvv10 (spin) | 500 | Mg2F4 | 10.788 | 20 | −42.61829 |  | 0.0567 |
| VASP | r2scan+rvv10 | 600 | Mg2F4 | 10.663 | 16 | −42.62235 | −0.072 | 0.0026 |
| VASP | r2scan+rvv10 | 600 | Mg2F4 | 10.663 | 63 | −42.62247 | −0.071 | 0.0030 |
| VASP | r2scan+rvv10 (spin) | 500 | Zn2F4 | 11.515 | 15 | −43.90478 |  | 0.0088 |
| VASP | r2scan+rvv10 | 600 | Zn2F4 | 11.451 | 12 | −43.88317 | −0.114 | 0.0015 |
| VASP | r2scan+rvv10 | 600 | Zn2F4 | 11.451 | 42 | −43.88317 | −0.103 | 0.0016 |
| VASP | r2scan+rvv10 (spin) | 500 | Zn2O2 | 11.788 | 21 | −35.15906 |  | 0.0176 |
| VASP | r2scan+rvv10 | 600 | Zn2O2 | 11.757 | 10 | −35.15202 | −0.087 | 0.0009 |
| VASP | r2scan+rvv10 | 600 | Zn2O2 | 11.757 | 48 | −35.15797 | −0.015 | 0.0007 |
| VASP | r2scan+rvv10 | 600 | O1H2 | 650.000 | 1 | −15.06425 | −0.002 | 0.0013 |
| VASP | r2scan+rvv10 | 600 | O1H2 | 650.000 | 1 | −15.06427 | −0.002 | 0.0012 |
| VASP | r2scan+rvv10 | 600 | F1H1 | 975.000 | 1 | −9.02222 | 0.001 | 0.0006 |
| VASP | r2scan+rvv10 | 600 | F1H1 | 975.000 | 1 | −9.02222 | 0.001 | 0.0008 |
| VASP | r2scan+rvv10 (spin) | 500 | Zn4F4H4O4 | 8.947 | 12 | −111.46768 |  | 0.1228 |
| VASP | r2scan+rvv10 | 600 | Zn4F4H4O4 | 8.855 | 10 | −111.45727 | 0.010 | 0.0061 |
| VASP | r2scan+rvv10 | 600 | Zn4F4H4O4 | 8.855 | 36 | −111.45751 | −0.061 | 0.0060 |
| VASP | r2scan+rvv10 (spin) | 500 | Mg2F4 | 10.794 | 15 | −42.63151 |  | 0.0286 |
| VASP | r2scan+rvv10 | 600 | Mg2F4 | 10.663 | 12 | −42.62252 | −0.068 | 0.0003 |
| VASP | r2scan+rvv10 | 600 | Mg2F4 | 10.663 | 42 | −42.62253 | −0.066 | 0.0005 |
| VASP | r2scan+rvv10 (spin) | 500 | Mg2Zn2F8 | 11.004 | 12 | −86.47923 |  | 0.0660 |
| VASP | r2scan+rvv10 | 600 | Mg2Zn2F8 | 10.881 | 12 | −86.44338 | −0.093 | 0.0023 |
| VASP | r2scan+rvv10 | 600 | Mg2Zn2F8 | 10.881 | 39 | −86.44448 | −0.053 | 0.0039 |
| VASP | r2scan+rvv10 (spin) | 500 | Zn6H4O4F8 | 9.942 | 10 | −155.18126 |  | 0.1272 |
| VASP | r2scan+rvv10 | 600 | Zn6H4O4F8 | 9.785 | 8 | −155.18721 | −0.089 | 0.0383 |
| VASP | r2scan+rvv10 | 600 | Zn6H4O4F8 | 9.785 | 33 | −155.18753 | −0.062 | 0.0389 |
